# A search under pressure: TbPrHf2F14

DFT here is VASP in r²SCAN+rVV10.

S200 at 5 GPa, as DFT relaxed it:
Pc; a 4.677, b 9.704, c 8.838, α 90.0, β 92.2, γ 90.0
Tb 2a 0.477 0.543 0.738
Pr 2a 0.541 0.042 0.263
Hf 2a 0.047 0.281 0.957
Hf 2a 0.958 0.769 0.043
F 2a 0.701 0.726 0.846
F 2a 0.676 0.375 0.597
F 2a 0.313 0.241 0.156
F 2a 0.323 0.868 0.408
F 2a 0.145 0.937 0.138
F 2a 0.055 0.096 0.365
F 2a 0.845 0.447 0.864
F 2a 0.933 0.595 0.636
F 2a 0.212 0.347 0.424
F 2a 0.208 0.669 0.218
F 2a 0.806 0.849 0.567
F 2a 0.799 0.186 0.783
F 2a 0.385 0.581 0.474
F 2a 0.613 0.095 0.531
Tb has 9 F at 2.22–2.46 Å; Pr has 10 F at 2.35–2.59 Å; Hf has 8 F at 1.97–2.32 Å.

VASP's OSZICAR for S200 at 5 GPa, and the stress from its OUTCAR, to which the script adds a correction for the finite basis (the Pulay stress):
       N       E                     dE             d eps       ncg     rms          rms(c)
DAV:   1    -0.543359284801E+03   -0.54336E+03   -0.10663E+01  7536   0.142E+01    0.777E+01
DAV:   2    -0.543018161569E+03    0.34112E+00   -0.12647E+00  8832   0.698E+00    0.527E+01
DAV:   3    -0.543032732550E+03   -0.14571E-01   -0.45439E-01  8856   0.296E+00    0.839E+00
DAV:   4    -0.542999069360E+03    0.33663E-01   -0.15594E-01  9080   0.246E+00    0.511E-01
DAV:   5    -0.542999109593E+03   -0.40234E-04   -0.11045E-02  8960   0.536E-01    0.830E-01
DAV:   6    -0.542999061729E+03    0.47865E-04   -0.70211E-04  9952   0.194E-01    0.291E-01
DAV:   7    -0.542999044646E+03    0.17083E-04   -0.87027E-05  8168   0.564E-02    0.121E-01
DAV:   8    -0.542999047030E+03   -0.23839E-05   -0.19188E-05  5160   0.564E-02
   1 F= -.54299905E+03 E0= -.54299905E+03  d E =-.751277E-65
  in kB      45.26567    45.97022    46.04179     0.00000     0.00000     0.13551
  external pressure =       45.76 kB  Pullay stress =        0.00 kB

P1 at 5 GPa, as DFT relaxed it:
P-1; a 4.660, b 8.842, c 9.713, α 90.1, β 90.5, γ 92.3
Tb 2i 0.475 0.489 0.205
Pr 2i 0.541 0.013 0.710
Hf 2i 0.958 0.789 0.974
Hf 2i 0.952 0.298 0.526
F 2i 0.204 0.468 0.426
F 2i 0.056 0.612 0.844
F 2i 0.843 0.612 0.306
F 2i 0.683 0.840 0.120
F 2i 0.209 0.675 0.099
F 2i 0.696 0.590 0.018
F 2i 0.384 0.715 0.337
F 2i 0.395 0.228 0.159
F 2i 0.211 0.965 0.066
F 2i 0.133 0.887 0.806
F 2i 0.202 0.183 0.404
F 2i 0.058 0.118 0.654
F 2i 0.695 0.099 0.483
F 2i 0.673 0.348 0.376
Tb has 10 F at 2.22–2.64 Å; Pr has 10 F at 2.36–2.61 Å; Hf has 7 or 8 F at 1.97–2.27 Å.

VASP's OSZICAR for P1 at 5 GPa, and the stress from its OUTCAR, to which the script adds a correction for the finite basis (the Pulay stress):
       N       E                     dE             d eps       ncg     rms          rms(c)
DAV:   1    -0.543268249751E+03   -0.54327E+03   -0.10786E+01 10812   0.143E+01    0.780E+01
DAV:   2    -0.542932936229E+03    0.33531E+00   -0.12651E+00 12604   0.696E+00    0.524E+01
DAV:   3    -0.542945928947E+03   -0.12993E-01   -0.45081E-01 12620   0.296E+00    0.744E+00
DAV:   4    -0.542913903142E+03    0.32026E-01   -0.15489E-01 12964   0.245E+00    0.517E-01
DAV:   5    -0.542913863373E+03    0.39770E-04   -0.11208E-02 12884   0.549E-01    0.867E-01
DAV:   6    -0.542913810243E+03    0.53129E-04   -0.75785E-04 14156   0.198E-01    0.266E-01
DAV:   7    -0.542913790559E+03    0.19684E-04   -0.89538E-05 11956   0.560E-02    0.124E-01
DAV:   8    -0.542913792202E+03   -0.16430E-05   -0.16598E-05  7244   0.525E-02
   1 F= -.54291379E+03 E0= -.54291379E+03  d E =-.504511E-14
  in kB      46.21098    46.30945    46.36236     0.07830    -0.00810     0.00673
  external pressure =       46.29 kB  Pullay stress =        0.00 kB

S228 at 5 GPa, as DFT relaxed it:
P21; a 4.678, b 9.706, c 8.832, α 90.0, β 92.2, γ 90.0
Tb 2a 0.475 0.458 0.737
Pr 2a 0.539 0.043 0.763
Hf 2a 0.949 0.775 0.542
Hf 2a 0.962 0.224 0.045
F 2a 0.309 0.239 0.658
F 2a 0.314 0.869 0.903
F 2a 0.861 0.442 0.363
F 2a 0.944 0.595 0.135
F 2a 0.789 0.849 0.071
F 2a 0.802 0.173 0.285
F 2a 0.669 0.627 0.591
F 2a 0.699 0.273 0.847
F 2a 0.064 0.905 0.365
F 2a 0.159 0.056 0.137
F 2a 0.213 0.317 0.220
F 2a 0.197 0.653 0.429
F 2a 0.619 0.089 0.034
F 2a 0.609 0.913 0.524
Tb has 9 F at 2.22–2.46 Å; Pr has 10 F at 2.35–2.60 Å; Hf has 8 F at 1.96–2.33 Å.

VASP's OSZICAR for S228 at 5 GPa, and the stress from its OUTCAR, to which the script adds a correction for the finite basis (the Pulay stress):
       N       E                     dE             d eps       ncg     rms          rms(c)
DAV:   1    -0.543264571566E+03   -0.54326E+03   -0.10629E+01  7544   0.143E+01    0.780E+01
DAV:   2    -0.542928938083E+03    0.33563E+00   -0.12494E+00  8840   0.696E+00    0.527E+01
DAV:   3    -0.542942588085E+03   -0.13650E-01   -0.44611E-01  8920   0.292E+00    0.805E+00
DAV:   4    -0.542910007477E+03    0.32581E-01   -0.15387E-01  9072   0.246E+00    0.510E-01
DAV:   5    -0.542910024739E+03   -0.17262E-04   -0.10930E-02  9000   0.541E-01    0.795E-01
DAV:   6    -0.542909971829E+03    0.52909E-04   -0.72611E-04  9904   0.192E-01    0.290E-01
DAV:   7    -0.542909954693E+03    0.17137E-04   -0.81058E-05  8200   0.530E-02    0.136E-01
DAV:   8    -0.542909957739E+03   -0.30465E-05   -0.16992E-05  5112   0.560E-02
   1 F= -.54290996E+03 E0= -.54290996E+03  d E =-.334340E-46
  in kB      45.05490    45.98447    46.07195     0.00000     0.00000     0.17060
  external pressure =       45.70 kB  Pullay stress =        0.00 kB

S48 at 5 GPa, as DFT relaxed it:
P-1; a 4.399, b 10.017, c 10.268, α 77.4, β 78.9, γ 80.2
Tb 2i 0.065 0.798 0.493
Pr 2i 0.878 0.702 0.010
Hf 2i 0.423 0.492 0.266
Hf 2i 0.614 0.008 0.254
F 2i 0.132 0.838 0.823
F 2i 0.546 0.895 0.919
F 2i 0.297 0.639 0.376
F 2i 0.705 0.853 0.663
F 2i 0.840 0.581 0.249
F 2i 0.347 0.670 0.114
F 2i 0.192 0.923 0.276
F 2i 0.625 0.824 0.399
F 2i 0.825 0.878 0.132
F 2i 0.163 0.395 0.430
F 2i 0.222 0.966 0.571
F 2i 0.711 0.330 0.340
F 2i 0.735 0.466 0.080
F 2i 0.751 0.624 0.829
Tb has 9 F at 2.19–2.50 Å; Pr has 9 F at 2.31–2.48 Å; Hf has 7 F at 1.99–2.17 Å.

VASP's OSZICAR for S48 at 5 GPa, and the stress from its OUTCAR, to which the script adds a correction for the finite basis (the Pulay stress):
       N       E                     dE             d eps       ncg     rms          rms(c)
DAV:   1    -0.543198645647E+03   -0.54320E+03   -0.10759E+01 13144   0.141E+01    0.794E+01
DAV:   2    -0.542843301641E+03    0.35534E+00   -0.13427E+00 15440   0.709E+00    0.531E+01
DAV:   3    -0.542856034126E+03   -0.12732E-01   -0.46148E-01 15496   0.285E+00    0.667E+00
DAV:   4    -0.542824419432E+03    0.31615E-01   -0.15383E-01 15776   0.236E+00    0.651E-01
DAV:   5    -0.542824355778E+03    0.63654E-04   -0.11114E-02 15704   0.573E-01    0.107E+00
DAV:   6    -0.542824318931E+03    0.36846E-04   -0.68092E-04 17224   0.164E-01    0.287E-01
DAV:   7    -0.542824302278E+03    0.16654E-04   -0.46143E-05 11504   0.479E-02    0.186E-01
DAV:   8    -0.542824305038E+03   -0.27605E-05   -0.16200E-05  8344   0.404E-02
   1 F= -.54282431E+03 E0= -.54282431E+03  d E =-.105896E-14
  in kB      46.29837    46.62158    46.35092     0.01235    -0.02180    -0.04547
  external pressure =       46.42 kB  Pullay stress =        0.00 kB

HfF4 at 5 GPa, as DFT relaxed it:
P21/c; a 5.408, b 5.536, c 7.740, α 90.0, β 109.3, γ 90.0
Hf 4e 0.788 0.318 0.328
F 4e 0.146 0.339 0.536
F 4e 0.983 0.528 0.195
F 4e 0.460 0.516 0.213
F 4e 0.663 0.279 0.547
Hf has 8 F at 2.02–2.14 Å.

VASP's OSZICAR for HfF4 at 5 GPa, and the stress from its OUTCAR, to which the script adds a correction for the finite basis (the Pulay stress):
       N       E                     dE             d eps       ncg     rms          rms(c)
DAV:   1    -0.317800122595E+03   -0.31780E+03   -0.67061E+00  6584   0.144E+01    0.740E+01
DAV:   2    -0.317607536850E+03    0.19259E+00   -0.49687E-01  7600   0.601E+00    0.494E+01
DAV:   3    -0.317604755127E+03    0.27817E-02   -0.19223E-01  7312   0.199E+00    0.647E+00
DAV:   4    -0.317592261963E+03    0.12493E-01   -0.43142E-02  7424   0.161E+00    0.403E-01
DAV:   5    -0.317592059367E+03    0.20260E-03   -0.37478E-03  7536   0.415E-01    0.678E-01
DAV:   6    -0.317592009829E+03    0.49538E-04   -0.20426E-04  7824   0.119E-01    0.248E-01
DAV:   7    -0.317591980688E+03    0.29141E-04   -0.53444E-06  4128   0.242E-02    0.227E-01
DAV:   8    -0.317591991038E+03   -0.10350E-04   -0.27157E-06  3248   0.215E-02    0.129E-01
DAV:   9    -0.317591985226E+03    0.58125E-05   -0.91478E-07  3216   0.901E-03
   1 F= -.31759199E+03 E0= -.31759199E+03  d E =-.414341E-12
  in kB      46.52763    46.34897    45.94942     0.00000     0.00000    -0.08314
  external pressure =       46.28 kB  Pullay stress =        0.00 kB
